# Optical properties: Hg2Ge3Ru3Pb4F44, polymorph S150

The nominal charges in Hg2Ge3Ru3Pb4F44 are Hg +2, Ge +4, Ru +4, Pb +4 and F -1.

Optical properties of Hg2Ge3Ru3Pb4F44 in polymorph S150
Structure: S150 (P1), 56 atoms
Spins: collinear, with opposed sublattices, the lowest order found in this cell; U − J: Ru 2.1 eV, as calculated in VASP for this composition, chosen within the range tried to match HSE06's moment
Method: independent electrons in r²SCAN+rVV10+U, shifted by 0.64 eV to HSE06's gap
Left out: excitons, local fields (not in the ±; a field response has them), transitions that need a phonon, spin–orbit coupling in the spectrum, bands over 28 eV up, transitions within an open shell
Not converged: absorption just above the edge, and so its onset and a film's efficiency


VASP, diagonal of the static dielectric tensor before the shift (principal values and birefringence use the whole tensor)
     E(ev)        X           Y           Z
    0.000000    3.041260    3.026082    3.034652

VASP, HSE06's levels at the band edges (eV)
 spin component 2
 k-point     5 :       0.0000    0.3333    0.5000
  band No.  band energies     occupation
    249      -2.0763      1.00000
    250      -0.9773      1.00000
    251       0.9842      0.00000
    252       1.1984      0.00000
 spin component 2
 k-point     1 :       0.0000    0.0000    0.0000
  band No.  band energies     occupation
    249      -2.1146      1.00000
    250      -0.9805      1.00000
    251       0.9738      0.00000
    252       1.1730      0.00000

Direct transitions in r²SCAN+rVV10+U, with oscillator strengths f along x, y, z
lowest: 1.320 eV at Γ in spin 2, (Ru d 66% and F p 27%) → (Ru d 45%, F p 31% and Pb s 15%), f = 0.1095, 0.0725, 0.0301

First and highest prominent peaks of the mean ε₂ below 12 eV
2.10 eV: 0.46, Ru d → Ru d 30% and Ru d → F p 21%
7.88 eV: 2.22, F p → Ru d 33% and F p → F p 27%
8.62 eV: 2.21, F p → Ru d 28% and F p → F p 25%

Gap within each spin, in r²SCAN+U and in HSE06, both at 500 eV on a 2×2×1 mesh plus the band edges' points, with no rVV10 (eV)
spin 1: 2.13, 2.93
spin 2: 1.32, 1.95

Colour of daylight after 10 µm (CIELAB)
after the shift: L* 22, a* 66, b* 39
with no shift: L* 0, a* 0, b* 0

Values (± is the change between k-meshes, and at least the last digit)
Gap in r²SCAN+rVV10+U (eV): 1.32
Gap in HSE06 (eV): 1.95 ± 0.01
Least direct gap after the shift (eV): 1.96 ± 0.01
Gap in HSE06 with r²SCAN+U's spin–orbit change (eV): 1.93 ± 0.01
Mean electronic permittivity after the shift: 2.85 ± 0.01
Most that the missing bands could add to it, by the sum rule: 0.70
Mean permittivity with no shift: 3.03
Mean index at 1064 nm: 1.712 ± 0.002
Birefringence at 1064 nm without local fields: 0.101 ± 0.019
Energy at which absorption first reaches 1 per µm (eV): 1.96 ± 0.01
Absorption 0.5 eV above the least direct gap (1/µm): 2.1 ± 0.7
Ideal solar efficiency of a 500 nm film (%): 20.9 ± 2.0
Solar limit of a perfect absorber with the same gap (%): 23.9 ± 0.1



Wall time and hardware
r²SCAN+rVV10+U, self-consistent (for the spectrum), in VASP at 600 eV, 56 atoms of S150 (P1), 8 k-points, 304 bands: 3290 s on 16 CPU cores (AMD EPYC)
r²SCAN+rVV10+U, dielectric function at the held density (for the spectrum), in VASP at 600 eV, 56 atoms of S150 (P1), 1 k-point, 480 bands: 293 s on 16 CPU cores (AMD EPYC)
r²SCAN+rVV10+U, dielectric function at the held density (for the spectrum), in VASP at 600 eV, 56 atoms of S150 (P1), 8 k-points, 480 bands: 1745 s on 16 CPU cores (AMD EPYC)
r²SCAN+rVV10+U, dipoles at single k-points at the held density (for the spectrum), in VASP at 600 eV, 56 atoms of S150 (P1), 2 k-points, 320 bands: 745 s on 16 CPU cores (AMD EPYC)
r²SCAN+U, self-consistent (for HSE06's gap), in VASP at 500 eV, 56 atoms of S150 (P1), 4 k-points, 303 bands: 750 s on 16 CPU cores (AMD EPYC)
r²SCAN+U, continued with the band edges' points (for HSE06's gap), in VASP at 500 eV, 56 atoms of S150 (P1), 5 k-points, 304 bands: 602 s on 16 CPU cores (AMD EPYC)
HSE06, self-consistent from converged r²SCAN+U orbitals (for HSE06's gap), in VASP at 500 eV, 56 atoms of S150 (P1), 5 k-points, 272 bands: 8843 s on 16 CPU cores (AMD EPYC)
r²SCAN+U, self-consistent (for the error bar of HSE06's gap), in VASP at 500 eV, 56 atoms of S150 (P1), 2 k-points, 304 bands: 551 s on 16 CPU cores (Intel(R) Xeon(R) Processor)
r²SCAN+U, continued with the band edges' points (for the error bar of HSE06's gap), in VASP at 500 eV, 56 atoms of S150 (P1), 3 k-points, 304 bands: 435 s on 16 CPU cores (Intel(R) Xeon(R) Processor)
HSE06, self-consistent from converged r²SCAN+U orbitals (for the error bar of HSE06's gap), in VASP at 500 eV, 56 atoms of S150 (P1), 3 k-points, 272 bands: 3229 s on 16 CPU cores (Intel(R) Xeon(R) Processor)
r²SCAN+U, self-consistent (for the spin–orbit change), in VASP at 500 eV, 56 atoms of S150 (P1), 4 k-points, 303 bands: 888 s on 16 CPU cores (AMD EPYC)
r²SCAN+U, continued with the band edges' points (for the spin–orbit change), in VASP at 500 eV, 56 atoms of S150 (P1), 5 k-points, 304 bands: 541 s on 16 CPU cores (AMD EPYC)
Rough PBE+U steps, only to start the orbitals of spinors (for the spin–orbit change), in VASP at 500 eV, 56 atoms of S150 (P1), 4 k-points, 606 bands: 944 s on 16 CPU cores (AMD EPYC)
r²SCAN+U with spin–orbit coupling, self-consistent (for the spin–orbit change), in VASP at 500 eV, 56 atoms of S150 (P1), 4 k-points, 606 bands: 4051 s on 16 CPU cores (AMD EPYC)
r²SCAN+U with spin–orbit coupling, continued with the band edges' points (for the spin–orbit change), in VASP at 500 eV, 56 atoms of S150 (P1), 5 k-points, 608 bands: 1582 s on 16 CPU cores (AMD EPYC)

Further known sources of error: the limited number of empty bands.
